# Inelastic neutron scattering: In3Ag3N4O16, polymorph S5

The nominal charges in In3Ag3N4O16 are In +3, Ag +1, N +5 and O -2.

Inelastic neutron scattering of polymorph S5: peaks of a powder's coherent one-phonon spectrum at 20 K, from the learned potential's phonons, averaged over Q from 2 to 10 1/Å
A peak is a bin, 1.30 meV wide, that stands over three combined standard errors above the dip between it and any higher one. The search starts after the first bin that lies wholly above 0.1 THz, and at most the ten highest are listed. The spectrum is highest at 1.9 meV, with S = 0.3301 ±0.0069, but that bin doesn't pass this test, so the table omits it.
| Energy (meV) | THz | S (fm² per meV and atom) | Standard error of S over ten batches of directions |
| --- | --- | --- | --- |
| 11.0 | 2.67 | 0.2212 | ±0.0016 |
| 17.5 | 4.24 | 0.1350 | ±0.0010 |
| 20.1 | 4.87 | 0.1106 | ±0.0014 |
| 25.3 | 6.12 | 0.0787 | ±0.0009 |
| 31.8 | 7.69 | 0.0487 | ±0.0009 |
| 37.0 | 8.95 | 0.0150 | ±0.0003 |
| 88.9 | 21.51 | 0.0295 | ±0.0004 |
| 92.8 | 22.45 | 0.0372 | ±0.0004 |
| 101.9 | 24.65 | 0.0832 | ±0.0010 |
| 133.1 | 32.18 | 0.0202 | ±0.0002 |

Limits and warnings
The bars cover the sampling alone. Incoherent scattering, absorption, scattering by several phonons and the modes' widths are left out, as is which Q and E an instrument can reach.
For these phonons DFT's structure of S5 was relaxed afresh in the learned potential, which changed it by 1.0% in volume and up to 0.39 Å in an atom's place. The phonons are those of the result, which can differ from the search's structure too.
With the force constants interpolated between the supercell's own wave vectors, S5 has imaginary modes down to 0.73i THz, which are left out of any sum that meets them. At q = (1/2, 1/2, 1/2) in the conventional cell's reciprocal axes, interpolation gives 0.73i THz, and a supercell that holds that wave vector gives 0.69i THz. So the structure may distort when cold, and values that hang on the lowest modes are unsure.
In S5 47% of the rms force at 300 K isn't harmonic, so its values at that temperature and above are rough.
For Ag in S5 44% of the rms force isn't harmonic at 100 K, so that element's motion is rough from there.
No separate long-range electric term is added to the phonons, so the splitting of longitudinal from transverse optical modes is missing at Γ and rough near it.
Neutrons are strongly absorbed by natural In, and that absorption is left out.

Wall time and hardware
The phonons, the pair distributions and the neutron spectra together, in the learned potential, for S5 (52 atoms in the cell): 117 s on one H100 and 20 CPU cores, both shared with up to five other calculations.
